# Thermoelectric transport: TiBe2Se3O10, polymorph S6

The nominal charges in TiBe2Se3O10 are Ti +4, Be +2, Se +4 and O -2.

Seebeck coefficient from the bands alone at 300 K, by net doping, for S6 with a gap of 6.61 eV, in μV/K (VASP, r²SCAN without spin–orbit coupling; BoltzTraP2; ± is the largest change with a tenth of the k-points left out)
| State | Carriers | 10¹⁸ per cm³ | 10¹⁹ | 10²⁰ | 10¹⁹, with the rate following the density of states |
| --- | --- | --- | --- | --- | --- |
| S6 | holes (too heavy for band transport) | +693 | +495 ± 1 | +299 | +428 |
| S6 | electrons (too heavy for band transport) | −748 | −549 ± 1 | −351 | −532 |

No power factor or zT
Neither is given for holes and electrons, since their scattering wasn't calculated.
